# Thermal expansion and heat capacity: TbPrHf2F14, polymorph F2

The nominal charges in TbPrHf2F14 are Tb +3, Pr +3, Hf +4 and F -1.

Thermal expansion and heat capacity of polymorph F2, from harmonic phonons in the learned potential
Polymorph F2 is an ensemble of orderings. The values are for ordering S18 (C2, 36 atoms) and ordering S16 (P-1, 36 atoms), which stand for 72% and 28% of its weight at 300 K, each for itself and for any uncalculated orderings that are assigned to it. Its values are their averages with those weights, scaled to add up to one, at every temperature, and a spread is their weighted standard deviation. Each is a periodic ordering, so disorder within a crystal isn't included.
| At 300 K | Value | Error bar | The bar covers | Spread among orderings |
| --- | --- | --- | --- | --- |
| Volume expansion, first order (10⁻⁶/K) | 35.0 | ±3.6 | supercell, mesh and strain; the two theories; the potential against DFT | 0.6 |
| Volume expansion, quasi-harmonic over volume (10⁻⁶/K) | 38.1 | ±4.3 | the two theories; the fit's range; the potential against DFT | 1.7 |
| Grüneisen parameter, αBV/Cv | 0.82 | ±0.09 | supercell, mesh and strain; the two theories; the potential against DFT | 0.01 |
| Cp (J/(K mol of atoms)) | 21.40 | ±0.04 | supercell, mesh and strain; the expansion's bar | 0.00 |
| Vibrational entropy (J/(K mol of atoms)) | 25.27 | ±0.25 | supercell, mesh and strain; the potential against DFT | 0.02 |
| Static bulk modulus (GPa) | 59.4 | ±1.2 | supercell, mesh and strain; the potential against DFT | 0.5 |
| Bulk modulus, quasi-harmonic over volume (GPa) | 54.8 | ±3.4 | the fit's range; the potential against DFT | 0.6 |
| Cp (J/(g K)) | 0.417 | ±0.001 | supercell, mesh and strain; the expansion's bar | 0.000 |
| Debye temperature of the hot limit, from the mean square frequency (K) | 576 | not calculated | nothing | 0 |

Linear expansion of ordering S18 at 300 K, to first order (10⁻⁶/K)
| Run | Along a | Along b | Along c | Least principal value | Middle | Greatest |
| --- | --- | --- | --- | --- | --- | --- |
| Main | 17.8 | −7.9 | 17.4 | −7.9 | 15.2 | 28.1 |
| Repeated with other settings | 16.7 | −8.3 | 17.2 | −8.3 | 14.6 | 27.1 |

Against temperature
| T (K) | Volume expansion, first order (10⁻⁶/K) | Volume expansion, quasi-harmonic over volume (10⁻⁶/K) | Cp, first order (J/(g K)) | Bulk modulus, quasi-harmonic over volume (GPa) |
| --- | --- | --- | --- | --- |
| 100 | 17.0 | 19.4 | 0.208 | 56.4 |
| 200 | 29.8 | 32.6 | 0.354 | 55.6 |
| 300 | 35.0 | 38.1 | 0.417 | 54.8 |
| 400 | 37.4 | 40.8 | 0.448 | 54.0 |
| 600 | 39.2 | 43.5 | 0.476 | 52.5 |
| 900 | 40.2 | none | 0.493 | none |

Sources of the error bar on the first-order volume expansion of ordering S18, added in quadrature
| Source | Arithmetic | Change (10⁻⁶/K) |
| --- | --- | --- |
| supercell, mesh and strain | 33.41 − 35.36 | −1.95 |
| the two theories | 39.21 − 35.36 | 3.85 |
| the potential against DFT | 35.36 × (0.98²/0.93 − 1) | 1.16 |

Limits and warnings
Each error bar is the weighted mean of the orderings' own.
No bar covers anharmonicity beyond the quasi-harmonic level or the functional's error. The test against DFT enters only as overall ratios of the forces in a fixed cell, and strains nothing, so the potential's error can be far over these bars, most of all in the bulk modulus.
With the force constants interpolated between the supercell's own wave vectors, ordering S16 has imaginary modes down to 0.18i THz, which are left out of any sum that meets them. At q = (−1/30, 1/10, 1/10) in the conventional cell's reciprocal axes, interpolation gives 0.18i THz, and a supercell that holds that wave vector gives 0.31 THz. So that mode is an artefact of the interpolation.
For Tb in ordering S16 41% of the rms force isn't harmonic at 600 K, so that element's motion is rough from there.
No separate long-range electric term is added to the phonons, so the splitting of longitudinal from transverse optical modes is missing at Γ and rough near it.
Values above room temperature assume that the phase survives.

Wall time and hardware
The relaxation and the phonons at rest, under strain and at each volume, with their tests, in the learned potential, for ordering S18 (36 atoms in the cell): 17 s on one H100 and 20 CPU cores, both shared with up to five other calculations.
The relaxation and the phonons at rest, under strain and at each volume, with their tests, in the learned potential, for ordering S16 (36 atoms in the cell): 28 s on one H100 and 20 CPU cores, both shared with up to five other calculations.
